# Local structure and the atoms' vibrations: SrCuHg3Au2I12, polymorph S708

The nominal charges in SrCuHg3Au2I12 are Sr +2, Cu +2, Hg +2, Au +1 and I -1.

Local structure and the atoms' vibrations of polymorph S708: near contacts, from the learned potential's harmonic phonons
| Pair | Contacts in the primitive cell | Mean length (Å) | Static variance (Å²) | Thermal σ² at 20 K (Å²) | At 300 K | Range of lengths (Å) | Range of σ² at 300 K |
| --- | --- | --- | --- | --- | --- | --- | --- |
| Cu–Cu | 1 | 2.659 | 0.0000 | 0.0055 | 0.0313 | 2.659 to 2.659 | 0.0313 to 0.0313 |
| Sr–Cu from 3.46 Å | 1 | 3.459 | 0.0000 | 0.0056 | 0.0369 | 3.459 to 3.459 | 0.0369 to 0.0369 |
| Sr–Cu from 3.94 Å | 2 | 4.006 | 0.0044 | 0.0094 | 0.0891 | 3.940 to 4.072 | 0.0560 to 0.1222 |
| Sr–Cu from 4.56 Å | 1 | 4.561 | 0.0000 | 0.0085 | 0.0787 | 4.561 to 4.561 | 0.0787 to 0.0787 |
| Cu–I from 2.54 Å | 6 | 2.597 | 0.0012 | 0.0029 | 0.0110 | 2.540 to 2.635 | 0.0065 to 0.0153 |
| Cu–I from 3.16 Å | 1 | 3.160 | 0.0000 | 0.0258 | 0.3267 | 3.160 to 3.160 | 0.3267 to 0.3267 |
| Cu–Au | 3 | 2.770 | 0.0036 | 0.0045 | 0.0306 | 2.695 to 2.841 | 0.0141 to 0.0567 |
| Sr–I | 13 | 3.331 | 0.0082 | 0.0033 | 0.0165 | 3.176 to 3.461 | 0.0092 to 0.0297 |
| Sr–Au | 1 | 3.281 | 0.0000 | 0.0036 | 0.0231 | 3.281 to 3.281 | 0.0231 to 0.0231 |
| Au–I | 10 | 2.605 | 0.0011 | 0.0013 | 0.0035 | 2.560 to 2.650 | 0.0030 to 0.0044 |
| Hg–I | 12 | 2.629 | 0.0002 | 0.0013 | 0.0036 | 2.609 to 2.654 | 0.0032 to 0.0041 |
| Au–Au from 3.00 Å | 1 | 2.995 | 0.0000 | 0.0031 | 0.0220 | 2.995 to 2.995 | 0.0220 to 0.0220 |
| Au–Au from 3.21 Å | 1 | 3.210 | 0.0000 | 0.0064 | 0.0686 | 3.210 to 3.210 | 0.0686 to 0.0686 |
| Au–Au from 3.48 Å | 1 | 3.476 | 0.0000 | 0.0049 | 0.0508 | 3.476 to 3.476 | 0.0508 to 0.0508 |

The atoms' vibrations in S708, where β is the reduced partition function ratio for a nominal isotope one unit heavier than the element's mean mass
| Element | Kinetic energy at 300 K (meV) | Mean force constant (N/m) | 1000 ln β per mass unit at 300 K | At 600 K |
| --- | --- | --- | --- | --- |
| Cu | 39.88 | 56 | 0.66 | 0.17 |
| Sr | 39.61 | 58 | 0.36 | 0.09 |
| I | 39.45 | 68 | 0.20 | 0.05 |
| Au | 39.55 | 122 | 0.15 | 0.04 |
| Hg | 39.38 | 98 | 0.12 | 0.03 |

Limits and warnings
The motion is harmonic, so the peaks are symmetric. These values have no error bar of their own. In a shaken cell the potential's harmonic forces are 1.00 times r²SCAN+rVV10's, and σ² goes as the inverse square root of that ratio when cold and as its inverse when hot.
With the force constants interpolated between the supercell's own wave vectors, S708 has imaginary modes down to 0.01i THz, which are left out of any sum that meets them. They may be artefacts of that interpolation.
In S708 56% of the rms force at 300 K isn't harmonic, so its values at that temperature and above are rough.
For Cu in S708 44% of the rms force isn't harmonic at 100 K, so that element's motion is rough from there.
No separate long-range electric term is added to the phonons, so the splitting of longitudinal from transverse optical modes is missing at Γ and rough near it.
Neutrons are strongly absorbed by natural Hg, and that absorption is left out.

Wall time and hardware
The phonons, the pair distributions and the neutron spectra together, in the learned potential, for S708 (38 atoms in the cell): 18 s on one H100 and 20 CPU cores, both shared with up to five other calculations.
